# More states and competing phases in DFT: Na8Li7Ga7Cu8Br30

DFT here is VASP in r²SCAN+rVV10.

NaGaBr3, as DFT relaxed it:
P21/m; a 6.664, b 10.887, c 8.270, α 90.0, β 91.0, γ 90.0
Na 2c 0.000 0.500 0.500
Na 2b 0.500 0.500 0.000
Ga 2e 0.032 0.750 0.035
Ga 2e 0.851 0.250 0.240
Br 4f 0.648 0.421 0.319
Br 2e 0.323 0.250 0.924
Br 4f 0.158 0.924 0.185
Br 2e 0.128 0.250 0.431
Na has 6 Br at 2.89–3.03 Å; Ga has 3 Br at 2.39–2.41 Å.

The relaxation of NaGaBr3 on the coarser k-mesh, printed by the script:
step   energy/eV  volume/Å³  force/(eV/Å)  pressure/GPa  cycles
   1  -239.06131    633.463        0.0498        -0.513      33
   2  -239.10108    620.876        0.0518        -0.305      10
   3   -239.1328    604.934        0.0201        -0.053      11
   4  -239.13415    599.837        0.0054          0.03      12

VASP's OSZICAR for NaGaBr3, on the final 4×3×2 k-mesh:
       N       E                     dE             d eps       ncg     rms          rms(c)
DAV:   1    -0.239192437604E+03   -0.23919E+03   -0.41414E+00  3480   0.117E+01    0.504E+00
DAV:   2    -0.239133513683E+03    0.58924E-01   -0.39251E-01  4328   0.655E+00    0.377E+00
DAV:   3    -0.239138017484E+03   -0.45038E-02   -0.15065E-01  5008   0.199E+00    0.274E+00
DAV:   4    -0.239137897742E+03    0.11974E-03   -0.35412E-02  5112   0.151E+00    0.526E-01
DAV:   5    -0.239135205595E+03    0.26921E-02   -0.20403E-02  4184   0.121E+00    0.149E+00
DAV:   6    -0.239135037886E+03    0.16771E-03   -0.38434E-03  4664   0.322E-01    0.118E+00
DAV:   7    -0.239134746644E+03    0.29124E-03   -0.56563E-04  4824   0.233E-01    0.101E+00
DAV:   8    -0.239134766690E+03   -0.20046E-04   -0.64813E-04  4256   0.441E-01    0.301E-01
DAV:   9    -0.239134496919E+03    0.26977E-03   -0.18799E-04  4000   0.191E-01    0.168E-01
DAV:  10    -0.239134308795E+03    0.18812E-03   -0.13781E-04  4016   0.194E-01    0.107E-01
DAV:  11    -0.239134233699E+03    0.75097E-04   -0.57191E-05  3880   0.769E-02    0.856E-02
DAV:  12    -0.239134234684E+03   -0.98528E-06   -0.15674E-05  3176   0.215E-02
   1 F= -.23913423E+03 E0= -.23913423E+03  d E =-.148393E-14

LiGaBr3, as DFT relaxed it:
P21/m; a 6.513, b 10.344, c 7.882, α 90.0, β 92.9, γ 90.0
Li 2c 0.000 0.500 0.500
Li 2b 0.500 0.500 0.000
Ga 2e 0.976 0.750 0.961
Ga 2e 0.136 0.250 0.754
Br 4f 0.343 0.431 0.681
Br 2e 0.660 0.250 0.070
Br 4f 0.831 0.933 0.808
Br 2e 0.863 0.250 0.539
Li has 6 Br at 2.68–2.83 Å; Ga has 3 Br at 2.39–2.41 Å.

The relaxation of LiGaBr3 on the coarser k-mesh, printed by the script:
step   energy/eV  volume/Å³  force/(eV/Å)  pressure/GPa  cycles
   1  -241.54129     553.09         0.099        -0.463      15
   2  -241.57623      542.1        0.1026        -0.152      12
   3  -241.59593    528.741        0.0098         0.058      11
   4  -241.59626    530.258        0.0042         0.014      12

VASP's OSZICAR for LiGaBr3, on the final 4×3×3 k-mesh:
       N       E                     dE             d eps       ncg     rms          rms(c)
DAV:   1    -0.241653633234E+03   -0.24165E+03   -0.45130E+00  3400   0.132E+01    0.557E+00
DAV:   2    -0.241594608634E+03    0.59025E-01   -0.38379E-01  4320   0.665E+00    0.424E+00
DAV:   3    -0.241600586783E+03   -0.59781E-02   -0.15507E-01  4456   0.225E+00    0.271E+00
DAV:   4    -0.241598264013E+03    0.23228E-02   -0.32471E-02  5200   0.171E+00    0.972E-01
DAV:   5    -0.241596591971E+03    0.16720E-02   -0.10687E-02  4168   0.987E-01    0.554E-01
DAV:   6    -0.241595893792E+03    0.69818E-03   -0.22134E-03  4088   0.369E-01    0.559E-01
DAV:   7    -0.241597102143E+03   -0.12084E-02   -0.66961E-04  4320   0.196E-01    0.427E-01
DAV:   8    -0.241596930933E+03    0.17121E-03   -0.99675E-05  4760   0.394E-02    0.268E-01
DAV:   9    -0.241596911314E+03    0.19620E-04   -0.60672E-06  2496   0.429E-02    0.224E-01
DAV:  10    -0.241596713043E+03    0.19827E-03   -0.70787E-06  2576   0.169E-02    0.221E-02
DAV:  11    -0.241596755718E+03   -0.42675E-04   -0.24309E-06  2464   0.102E-02    0.241E-02
DAV:  12    -0.241596730922E+03    0.24796E-04   -0.12116E-06  2416   0.177E-02    0.352E-03
DAV:  13    -0.241596729502E+03    0.14199E-05   -0.14278E-06  2312   0.686E-03
   1 F= -.24159673E+03 E0= -.24159673E+03  d E =-.196913E-23

Ga4Cu9, as DFT relaxed it:
P-43m; a 8.612, b 8.612, c 8.612, α 90.0, β 90.0, γ 90.0
Ga 4e 0.878 0.878 0.122
Ga 12i 0.466 0.191 0.809
Cu 4e 0.170 0.170 0.830
Cu 4e 0.395 0.395 0.605
Cu 4e 0.674 0.674 0.326
Cu 6f 0.000 0.000 0.356
Cu 6g 0.500 0.500 0.856
Cu 12i 0.970 0.683 0.317
Ga has 9 or 11 neighbours at 2.43–2.79 Å; Cu has 11 to 13 neighbours at 2.43–2.79 Å.

The relaxation of Ga4Cu9 on the coarser k-mesh, printed by the script:
step   energy/eV  volume/Å³  force/(eV/Å)  pressure/GPa  cycles
   1  -561.74374    647.465        0.1237         -2.09      22
   2  -561.84322    637.552        0.0214         0.312      18
   3  -561.84663    638.771        0.0079        -0.093      20

VASP's OSZICAR for Ga4Cu9, on the final 4×4×4 k-mesh:
       N       E                     dE             d eps       ncg     rms          rms(c)
DAV:   1    -0.563804038504E+03   -0.56380E+03   -0.21451E+01  8820   0.240E+01    0.197E+01
DAV:   2    -0.562528814160E+03    0.12752E+01   -0.16828E+01  7740   0.358E+01    0.116E+01
DAV:   3    -0.562118274924E+03    0.41054E+00   -0.45057E+00  7650   0.236E+01    0.603E+00
DAV:   4    -0.562014513354E+03    0.10376E+00   -0.72778E-01  9750   0.103E+01    0.474E+00
DAV:   5    -0.562101002373E+03   -0.86489E-01   -0.73830E-01 12540   0.297E+00    0.558E+00
DAV:   6    -0.562106956571E+03   -0.59542E-02   -0.25367E-01 10005   0.257E+00    0.376E+00
DAV:   7    -0.562093681548E+03    0.13275E-01   -0.10259E-01  9615   0.307E+00    0.205E+00
DAV:   8    -0.562097240066E+03   -0.35585E-02   -0.96578E-02  9390   0.189E+00    0.545E+00
DAV:   9    -0.562102069931E+03   -0.48299E-02   -0.63485E-02 12990   0.588E-01    0.790E+00
DAV:  10    -0.562105680652E+03   -0.36107E-02   -0.19151E-02 13125   0.302E-01    0.657E+00
DAV:  11    -0.562105602136E+03    0.78516E-04   -0.53899E-03 13185   0.147E-01    0.584E+00
DAV:  12    -0.562104233696E+03    0.13684E-02   -0.25606E-03 11880   0.185E-01    0.525E+00
DAV:  13    -0.562103298899E+03    0.93480E-03   -0.88862E-04 12360   0.805E-02    0.472E+00
DAV:  14    -0.562097546916E+03    0.57520E-02   -0.12654E-03 10695   0.252E-01    0.153E+00
DAV:  15    -0.562097835589E+03   -0.28867E-03   -0.90665E-04  8685   0.167E-01    0.169E+00
DAV:  16    -0.562096811060E+03    0.10245E-02   -0.36667E-04  9120   0.783E-02    0.955E-01
DAV:  17    -0.562096894311E+03   -0.83251E-04   -0.91643E-05  8325   0.548E-02    0.103E+00
DAV:  18    -0.562096760781E+03    0.13353E-03   -0.28652E-05  5730   0.403E-02    0.101E+00
DAV:  19    -0.562095791098E+03    0.96968E-03   -0.23880E-04  8850   0.705E-02    0.288E-01
DAV:  20    -0.562095454596E+03    0.33650E-03   -0.14721E-04  9885   0.339E-02    0.698E-02
DAV:  21    -0.562095493915E+03   -0.39320E-04   -0.22479E-05  5730   0.172E-02    0.484E-02
DAV:  22    -0.562095350314E+03    0.14360E-03   -0.12036E-05  5400   0.152E-02    0.148E-01
DAV:  23    -0.562095336675E+03    0.13639E-04   -0.11628E-05  5400   0.146E-02
   1 F= -.56209534E+03 E0= -.56208328E+03  d E =-.241134E-01

Ga3Cu8, as DFT relaxed it:
C2/m; a 8.243, b 3.599, c 9.220, α 90.0, β 104.0, γ 90.0
Ga 2a 0.000 0.000 0.000
Ga 4i 0.901 0.000 0.358
Cu 4i 0.725 0.000 0.088
Cu 4i 0.546 0.000 0.818
Cu 4i 0.820 0.000 0.729
Cu 4i 0.635 0.000 0.453
Ga has 12 neighbours at 2.53–2.73 Å; Cu has 12 neighbours at 2.53–2.63 Å.

The relaxation of Ga3Cu8 on the coarser k-mesh, printed by the script:
step   energy/eV  volume/Å³  force/(eV/Å)  pressure/GPa  cycles
   1  -118.46456    134.568        0.0585         -2.09      25
   2  -118.48258    132.464        0.0175          0.91      13
   3  -118.48507    132.885        0.0076        -0.101      14
   4  -118.48596    132.937        0.0029        -0.287      25
   5  -118.48624    132.684        0.0026         0.098      18

VASP's OSZICAR for Ga3Cu8, on the final 10×8×4 k-mesh:
       N       E                     dE             d eps       ncg     rms          rms(c)
DAV:   1    -0.119394073880E+03   -0.11939E+03   -0.67257E+00 33784   0.393E+01    0.128E+01
DAV:   2    -0.118872455937E+03    0.52162E+00   -0.68421E+00 28560   0.596E+01    0.874E+00
DAV:   3    -0.118474044546E+03    0.39841E+00   -0.20054E+00 27832   0.377E+01    0.329E+00
DAV:   4    -0.118433414854E+03    0.40630E-01   -0.40775E-01 32544   0.134E+01    0.253E+00
DAV:   5    -0.118464400061E+03   -0.30985E-01   -0.24059E-01 41448   0.423E+00    0.333E+00
DAV:   6    -0.118468467872E+03   -0.40678E-02   -0.59079E-02 32728   0.292E+00    0.482E+00
DAV:   7    -0.118465151221E+03    0.33167E-02   -0.61420E-02 35056   0.474E+00    0.295E+00
DAV:   8    -0.118467132876E+03   -0.19817E-02   -0.25366E-02 35792   0.101E+00    0.292E+00
DAV:   9    -0.118469447004E+03   -0.23141E-02   -0.32186E-03 31736   0.119E+00    0.381E+00
DAV:  10    -0.118465579119E+03    0.38679E-02   -0.47167E-03 29560   0.176E+00    0.226E+00
DAV:  11    -0.118464612568E+03    0.96655E-03   -0.31737E-03 38448   0.784E-01    0.124E+00
DAV:  12    -0.118464299631E+03    0.31294E-03   -0.89487E-04 41552   0.218E-01    0.735E-01
DAV:  13    -0.118464280817E+03    0.18814E-04   -0.21079E-04 30776   0.304E-01    0.971E-01
DAV:  14    -0.118463768531E+03    0.51229E-03   -0.27949E-04 29144   0.156E-01    0.224E-01
DAV:  15    -0.118463868280E+03   -0.99749E-04   -0.42736E-05 27576   0.108E-01    0.403E-01
DAV:  16    -0.118463784179E+03    0.84101E-04   -0.59110E-05 30928   0.660E-02    0.233E-01
DAV:  17    -0.118463702135E+03    0.82044E-04   -0.14921E-05 25696   0.483E-02    0.707E-02
DAV:  18    -0.118463699492E+03    0.26431E-05   -0.31920E-05 30000   0.883E-02
   1 F= -.11846370E+03 E0= -.11845626E+03  d E =-.148704E-01

Ga2Cu7, as DFT relaxed it:
P-62m; a 6.947, b 6.947, c 7.770, α 90.0, β 90.0, γ 120.0
Ga 4h 0.333 0.667 0.178
Ga 2e 0.000 0.000 0.676
Cu 6i 0.000 0.362 0.336
Cu 6i 0.694 0.000 0.836
Cu 3g 0.000 0.696 0.500
Cu 3f 0.361 0.000 0.000
Cu 2d 0.667 0.333 0.500
Cu 1a 0.000 0.000 0.000
Ga has 11 neighbours at 2.42–2.76 Å; Cu has 11 to 13 neighbours at 2.42–2.70 Å.

The relaxation of Ga2Cu7 on the coarser k-mesh, printed by the script:
step   energy/eV  volume/Å³  force/(eV/Å)  pressure/GPa  cycles
   1  -289.62936    328.979        0.0956        -2.148      25
   2  -289.70896    324.301         0.031        -0.003      16
   3  -289.71149    324.105        0.0103         0.342      15
   4  -289.71226    324.793        0.0041        -0.047      16

VASP's OSZICAR for Ga2Cu7, on the final 6×6×5 k-mesh:
       N       E                     dE             d eps       ncg     rms          rms(c)
DAV:   1    -0.290765593315E+03   -0.29077E+03   -0.13022E+01  9336   0.232E+01    0.161E+01
DAV:   2    -0.289857817620E+03    0.90778E+00   -0.13562E+01  8200   0.339E+01    0.913E+00
DAV:   3    -0.289471457147E+03    0.38636E+00   -0.27133E+00  8336   0.225E+01    0.445E+00
DAV:   4    -0.289435704849E+03    0.35752E-01   -0.43135E-01 10224   0.103E+01    0.350E+00
DAV:   5    -0.289462558535E+03   -0.26854E-01   -0.27644E-01 12904   0.229E+00    0.423E+00
DAV:   6    -0.289466564750E+03   -0.40062E-02   -0.65781E-02 14976   0.799E-01    0.594E+00
DAV:   7    -0.289470236964E+03   -0.36722E-02   -0.38788E-02 10880   0.153E+00    0.443E+00
DAV:   8    -0.289471442465E+03   -0.12055E-02   -0.18006E-02 15064   0.471E-01    0.400E+00
DAV:   9    -0.289471158622E+03    0.28384E-03   -0.30170E-03 11464   0.467E-01    0.460E+00
DAV:  10    -0.289470440381E+03    0.71824E-03   -0.20957E-03 11032   0.797E-01    0.416E+00
DAV:  11    -0.289469642564E+03    0.79782E-03   -0.19129E-03 12096   0.264E-01    0.290E+00
DAV:  12    -0.289468378304E+03    0.12643E-02   -0.68875E-04 12360   0.161E-01    0.170E+00
DAV:  13    -0.289468177792E+03    0.20051E-03   -0.30008E-04  9472   0.208E-01    0.169E+00
DAV:  14    -0.289467968963E+03    0.20883E-03   -0.26019E-04 10384   0.144E-01    0.159E+00
DAV:  15    -0.289467308292E+03    0.66067E-03   -0.43817E-04 13264   0.629E-02    0.650E-01
DAV:  16    -0.289467150849E+03    0.15744E-03   -0.57693E-05  9248   0.847E-02    0.441E-01
DAV:  17    -0.289467033204E+03    0.11765E-03   -0.60145E-05  9192   0.671E-02    0.229E-01
DAV:  18    -0.289467060425E+03   -0.27221E-04   -0.35158E-05  8552   0.285E-02    0.292E-01
DAV:  19    -0.289466879385E+03    0.18104E-03   -0.70746E-05  8144   0.447E-02    0.176E-01
DAV:  20    -0.289466981346E+03   -0.10196E-03   -0.22152E-05  7248   0.257E-02    0.103E-01
DAV:  21    -0.289466929594E+03    0.51751E-04   -0.68690E-06  5872   0.236E-02    0.119E-02
DAV:  22    -0.289466930965E+03   -0.13708E-05   -0.38550E-06  5544   0.108E-02
   1 F= -.28946693E+03 E0= -.28944263E+03  d E =-.486048E-01

CuBr, as DFT relaxed it:
F-43m; a 5.619, b 5.619, c 5.619, α 90.0, β 90.0, γ 90.0
Cu 4c 0.250 0.250 0.250
Br 4a 0.000 0.000 0.000
Cu has 4 Br at 2.43 Å.

The relaxation of CuBr on the coarser k-mesh, printed by the script:
step  energy/eV  volume/Å³  force/(eV/Å)  pressure/GPa  cycles
   1  -24.21786     45.016             0        -0.831       8
   2  -24.21923     44.122             0         0.186      11
   3  -24.21941     44.352             0         -0.08      12

VASP's OSZICAR for CuBr, on the final 7×7×7 k-mesh:
       N       E                     dE             d eps       ncg     rms          rms(c)
DAV:   1    -0.243062870840E+02   -0.24306E+02   -0.97972E-01  1376   0.703E+00    0.316E+00
DAV:   2    -0.242515589854E+02    0.54728E-01   -0.11504E+00  1760   0.106E+01    0.178E+00
DAV:   3    -0.242238955549E+02    0.27663E-01   -0.19943E-01  1664   0.385E+00    0.196E-01
DAV:   4    -0.242239506082E+02   -0.55053E-04   -0.36084E-03  1632   0.419E-01    0.136E-01
DAV:   5    -0.242240586434E+02   -0.10804E-03   -0.16281E-04  1712   0.946E-02    0.448E-02
DAV:   6    -0.242240752971E+02   -0.16654E-04   -0.78681E-05  1616   0.731E-02    0.422E-03
DAV:   7    -0.242240756427E+02   -0.34560E-06   -0.13890E-06  1632   0.645E-03
   1 F= -.24224076E+02 E0= -.24224076E+02  d E =-.643109E-11

GaBr, as DFT relaxed it:
C2/m; a 8.726, b 4.581, c 6.783, α 90.0, β 112.7, γ 90.0
Ga 4i 0.798 0.500 0.500
Br 4i 0.911 0.500 0.205
Ga has 2 Br at 2.55 Å.

The relaxation of GaBr on the coarser k-mesh, printed by the script:
step  energy/eV  volume/Å³  force/(eV/Å)  pressure/GPa  cycles
   1  -50.40075    138.326        0.1114        -0.262      17
   2  -50.41172    135.567        0.1229        -0.139      11
   3  -50.43195     130.14        0.1118             0      12
   4  -50.44145    125.116        0.0742         0.202      12
   5  -50.44214    125.056        0.0035         0.012      11

VASP's OSZICAR for GaBr, on the final 6×6×4 k-mesh:
       N       E                     dE             d eps       ncg     rms          rms(c)
DAV:   1    -0.505099270876E+02   -0.50510E+02   -0.13963E+00  4824   0.104E+01    0.348E+00
DAV:   2    -0.504850419683E+02    0.24885E-01   -0.18632E-01  5120   0.586E+00    0.341E+00
DAV:   3    -0.504871234300E+02   -0.20815E-02   -0.19817E-02  5484   0.832E-01    0.295E+00
DAV:   4    -0.504880219756E+02   -0.89855E-03   -0.12870E-02  5376   0.788E-01    0.200E+00
DAV:   5    -0.504879986231E+02    0.23352E-04   -0.48046E-03  4760   0.515E-01    0.140E+00
DAV:   6    -0.504882842513E+02   -0.28563E-03   -0.47550E-04  4012   0.102E-01    0.173E+00
DAV:   7    -0.504876351006E+02    0.64915E-03   -0.17026E-04  4728   0.147E-01    0.697E-01
DAV:   8    -0.504874650632E+02    0.17004E-03   -0.44692E-05  4496   0.655E-02    0.430E-01
DAV:   9    -0.504872286974E+02    0.23637E-03   -0.10442E-05  4672   0.341E-02    0.584E-02
DAV:  10    -0.504872606355E+02   -0.31938E-04   -0.94837E-07  3344   0.124E-02    0.134E-02
DAV:  11    -0.504872552188E+02    0.54167E-05   -0.96200E-07  3356   0.659E-03    0.339E-03
DAV:  12    -0.504872560634E+02   -0.84462E-06   -0.31984E-07  2948   0.412E-03
   1 F= -.50487256E+02 E0= -.50487256E+02  d E =-.481857E-14

GaBr2, as DFT relaxed it:
Pnna; a 7.512, b 9.814, c 9.975, α 90.0, β 90.0, γ 90.0
Ga 4c 0.250 0.000 0.180
Ga 4d 0.644 0.250 0.250
Br 8e 0.338 0.186 0.048
Br 8e 0.002 0.046 0.315
Ga has 4 or 8 Br at 2.34–3.41 Å.

The relaxation of GaBr2 on the coarser k-mesh, printed by the script:
step   energy/eV  volume/Å³  force/(eV/Å)  pressure/GPa  cycles
   1   -316.1906    820.244        0.2068        -0.771      19
   2   -316.2722    803.944        0.2135        -0.687      14
   3  -316.39817    777.872        0.1827        -0.576      10
   4  -316.48128    750.239        0.1211        -0.224      17
   5  -316.50021     738.56        0.0232         -0.01      14
   6  -316.49982    735.446         0.022         0.037      15

VASP's OSZICAR for GaBr2, on the final 3×3×3 k-mesh:
       N       E                     dE             d eps       ncg     rms          rms(c)
DAV:   1    -0.316587913428E+03   -0.31659E+03   -0.54795E+00  2812   0.140E+01    0.605E+00
DAV:   2    -0.316493885582E+03    0.94028E-01   -0.67210E-01  3392   0.776E+00    0.495E+00
DAV:   3    -0.316508247754E+03   -0.14362E-01   -0.12734E-01  3816   0.142E+00    0.461E+00
DAV:   4    -0.316513981073E+03   -0.57333E-02   -0.19614E-01  4344   0.118E+00    0.365E+00
DAV:   5    -0.316512810729E+03    0.11703E-02   -0.32779E-02  3380   0.102E+00    0.445E+00
DAV:   6    -0.316514867831E+03   -0.20571E-02   -0.11747E-02  3144   0.142E+00    0.348E+00
DAV:   7    -0.316515208127E+03   -0.34030E-03   -0.31645E-03  3712   0.129E-01    0.322E+00
DAV:   8    -0.316515228008E+03   -0.19881E-04   -0.46306E-04  4248   0.566E-02    0.312E+00
DAV:   9    -0.316514311417E+03    0.91659E-03   -0.14960E-03  3384   0.870E-02    0.192E+00
DAV:  10    -0.316513416180E+03    0.89524E-03   -0.35990E-05  2392   0.284E-02    0.944E-01
DAV:  11    -0.316512841125E+03    0.57505E-03   -0.99477E-05  2824   0.285E-02    0.147E-01
DAV:  12    -0.316512795302E+03    0.45823E-04   -0.11055E-05  2112   0.169E-02    0.742E-02
DAV:  13    -0.316512834200E+03   -0.38898E-04   -0.46610E-06  1920   0.105E-02    0.852E-02
DAV:  14    -0.316512873127E+03   -0.38926E-04   -0.18576E-06  1752   0.909E-03    0.106E-01
DAV:  15    -0.316512854156E+03    0.18971E-04   -0.14644E-06  1704   0.647E-03    0.699E-02
DAV:  16    -0.316512837040E+03    0.17116E-04   -0.11700E-06  1632   0.670E-03    0.365E-02
DAV:  17    -0.316512826343E+03    0.10697E-04   -0.11441E-06  1584   0.508E-03    0.191E-02
DAV:  18    -0.316512822418E+03    0.39251E-05   -0.89502E-07  1600   0.494E-03
   1 F= -.31651282E+03 E0= -.31651282E+03  d E =-.174513E-13

GaBr3, as DFT relaxed it:
P21/c; a 8.802, b 5.547, c 10.922, α 90.0, β 107.8, γ 90.0
Ga 4e 0.798 0.999 0.950
Br 4e 0.669 0.251 0.788
Br 4e 0.669 0.746 0.048
Br 4e 0.999 0.227 0.117
Ga has 4 Br at 2.27–2.47 Å.

The relaxation of GaBr3 on the coarser k-mesh, printed by the script:
step   energy/eV  volume/Å³  force/(eV/Å)  pressure/GPa  cycles
   1  -215.11084    569.164        0.2337        -0.574      15
   2  -215.15572    557.854         0.243         -0.49      12
   3  -215.22809    539.008        0.1944        -0.338      12
   4  -215.27837    516.343        0.0931        -0.062      15
   5  -215.28268    504.019        0.0295         0.042      12
   6  -215.28715    506.625        0.0235         0.038      11
   7  -215.28714    508.995        0.0125        -0.027      13
   8  -215.28789    507.712        0.0071         0.003      12

VASP's OSZICAR for GaBr3, on the final 4×3×3 k-mesh:
       N       E                     dE             d eps       ncg     rms          rms(c)
DAV:   1    -0.215343629822E+03   -0.21534E+03   -0.35813E+00  3920   0.140E+01    0.517E+00
DAV:   2    -0.215283002788E+03    0.60627E-01   -0.33544E-01  4120   0.742E+00    0.334E+00
DAV:   3    -0.215293001741E+03   -0.99990E-02   -0.12218E-01  4868   0.216E+00    0.268E+00
DAV:   4    -0.215292050201E+03    0.95154E-03   -0.10188E-02  4248   0.405E-01    0.382E+00
DAV:   5    -0.215290203570E+03    0.18466E-02   -0.21677E-02  4544   0.121E+00    0.138E+00
DAV:   6    -0.215289118416E+03    0.10852E-02   -0.16035E-03  4060   0.155E-01    0.599E-01
DAV:   7    -0.215288866109E+03    0.25231E-03   -0.22557E-04  4784   0.881E-02    0.384E-01
DAV:   8    -0.215288518552E+03    0.34756E-03   -0.63331E-05  3972   0.416E-02    0.599E-02
DAV:   9    -0.215288552730E+03   -0.34177E-04   -0.56688E-06  2804   0.162E-02    0.945E-02
DAV:  10    -0.215288385701E+03    0.16703E-03   -0.38632E-06  2448   0.278E-02    0.510E-02
DAV:  11    -0.215288450357E+03   -0.64656E-04   -0.31228E-06  2416   0.112E-02    0.869E-03
DAV:  12    -0.215288434520E+03    0.15837E-04   -0.89691E-07  2124   0.652E-03    0.386E-03
DAV:  13    -0.215288433692E+03    0.82787E-06   -0.56188E-07  2088   0.731E-03
   1 F= -.21528843E+03 E0= -.21528843E+03  d E =-.412346E-15
